# A search for the first reaction for F1-1: BaReMo5

Its self-consistent runs, the preliminary ones and those for corrections included. Energies and band edges depend on the cutoff and k-points, and different programs and functionals share no zero
| Program | Functional | Cutoff (eV) | Cell | Å³/atom | k-points | Energy (eV) | Pressure (GPa) | Largest force (eV/Å) |
| --- | --- | --- | --- | --- | --- | --- | --- | --- |
| VASP | r2scan+rvv10 (spin) | 500 | Re24Mo5 | 15.180 | 4 | −1426.47902 |  | 0.2404 |
| VASP | r2scan+rvv10 | 600 | Re24Mo5 | 15.059 | 4 | −1426.83970 | 0.002 | 0.0057 |
| VASP | r2scan+rvv10 (spin) | 500 | Re24Mo5 | 15.059 | 8 | −1426.44969 |  | 0.0378 |
| VASP | r2scan+rvv10 | 500 | Re24Mo5 | 15.059 | 8 | −1426.44972 |  | 0.0390 |
| VASP | r2scan+rvv10 | 600 | Re24Mo5 | 15.059 | 10 | −1426.73277 | −0.006 | 0.0755 |
| VASP | r2scan+rvv10 (spin) | 500 | Ba24Mo8N32 | 21.468 | 4 | −1229.20376 |  | 0.1774 |
| VASP | r2scan+rvv10 | 600 | Ba24Mo8N32 | 21.107 | 3 | −1229.45223 | −0.005 | 0.0356 |
| VASP | r2scan+rvv10 | 600 | Ba24Mo8N32 | 21.107 | 8 | −1229.46117 | −0.012 | 0.0347 |
| VASP | r2scan+rvv10 (spin) | 500 | Ba6Mo2N6 | 24.489 | 9 | −284.50333 |  | 0.2276 |
| VASP | r2scan+rvv10 (spin) | 600 | Ba6Mo2N6 | 24.064 | 9 | −284.61373 | 0.005 | 0.0286 |
| VASP | r2scan+rvv10 | 500 | Ba6Mo2N6 | 24.064 | 16 | −284.58541 |  | 0.0194 |
| VASP | r2scan+rvv10 (spin) | 500 | Ba6Mo2N6 | 24.064 | 16 | −284.59310 |  | 0.0231 |
| VASP | r2scan+rvv10 (spin) | 600 | Ba6Mo2N6 | 24.064 | 20 | −284.63613 | 0.014 | 0.0205 |
